# HSE06 under pressure for F1-1: MgHg2B12O21

Its self-consistent runs, the preliminary ones and those for corrections included. Energies and band edges depend on the cutoff and k-points, and different programs and functionals share no zero. A gap that is reported also takes in k-points off these meshes
| Program | Functional | Cutoff (eV) | Cell | Å³/atom | k-points | Energy (eV) | Band edges on its mesh (eV) | Pressure (GPa) | Largest force (eV/Å) |
| --- | --- | --- | --- | --- | --- | --- | --- | --- | --- |
| Our DFT code | r2scan+rvv10 | 500 | Mg1Hg2B12O21 | 10.569 | 58 | −43415.85116 | 4.1003 6.8486 | 0.075 | 0.0022 |
| Our DFT code | r2scan+rvv10 | 500 | Mg1Hg2B12O21 | 10.675 | 58 | −43415.83963 | 3.9894 6.7325 | −0.602 | 0.0011 |
| Our DFT code | r2scan+rvv10 | 500 | Mg1Hg2B12O21 | 10.675 | 58 | −43415.83629 | 3.9483 6.6666 | −0.695 | 0.0016 |
| Our DFT code | r2scan+rvv10 | 500 | Mg1Hg2B12O21 | 10.675 | 58 | −43415.84447 | 3.9714 6.7062 | −0.416 | 0.0020 |
| Our DFT code | r2scan+rvv10 | 500 | Mg1Hg2B12O21 | 10.569 | 58 | −43415.84631 | 4.1142 6.8272 | −0.170 | 0.0024 |
| Our DFT code | r2scan+rvv10 | 500 | Mg1Hg2B12O21 | 10.569 | 58 | −43415.84228 | 4.0965 6.8507 | −0.192 | 0.0008 |
| Our DFT code | r2scan+rvv10 | 500 | Mg1Hg2B12O21 | 10.569 | 58 | −43415.84099 | 4.0901 6.8391 | 0.063 | 0.0020 |
| Our DFT code | r2scan+rvv10 | 500 | Mg1Hg2B12O21 | 10.359 | 58 | −43415.82923 | 4.3718 7.1325 | 1.008 | 0.0011 |
| Our DFT code | r2scan+rvv10 | 500 | Mg1Hg2B12O21 | 10.782 | 58 | −43415.83270 | 3.8446 6.5860 | −0.694 | 0.0012 |
| Our DFT code | hse06 | 500 | Mg1Hg2B12O21 | 10.569 | 14 | −43369.51588 | 3.3547 7.3279 |  |  |
| Our DFT code | r2scan+rvv10 | 500 | Mg1Hg2B12O21 | 10.359 | 19 | −43415.82920 | 4.3718 7.1325 |  |  |
| Our DFT code | r2scan+rvv10 | 500 | Mg1Hg2B12O21 | 10.569 | 19 | −43415.85124 | 4.1003 6.8486 |  |  |
| Our DFT code | r2scan+rvv10 | 500 | Mg1Hg2B12O21 | 10.782 | 19 | −43415.83265 | 3.8446 6.5860 |  |  |
| Our DFT code | hse06 | 500 | Mg1Hg2B12O21 | 10.359 | 14 | −43369.38379 | 3.6280 7.6072 |  |  |
| Our DFT code | hse06 | 500 | Mg1Hg2B12O21 | 10.569 | 14 | −43369.51432 | 3.3560 7.3238 |  |  |
| Our DFT code | hse06 | 500 | Mg1Hg2B12O21 | 10.782 | 14 | −43369.60510 | 3.0999 7.0620 |  |  |
